# A swap for F1-1: K2TlAgHg2Sb6O18

Its self-consistent runs, the preliminary ones and those for corrections included. Energies and band edges depend on the cutoff and k-points, and different programs and functionals share no zero. A gap that is reported also takes in k-points off these meshes
| Program | Functional | Cutoff (eV) | Cell | Å³/atom | k-points | Energy (eV) | Band edges on its mesh (eV) | Pressure (GPa) | Largest force (eV/Å) |
| --- | --- | --- | --- | --- | --- | --- | --- | --- | --- |
| Our DFT code | r2scan+rvv10 | 500 | K4Tl2Ag2Hg4Sb12O36 | 14.101 | 7 | −197997.70129 | 8.9642 10.6594 | −0.635 | 0.0658 |
| Our DFT code | r2scan+rvv10 | 500 | K4Tl2Ag2Hg4Sb12O36 | 14.049 | 7 | −197997.71066 | 9.0199 10.7506 | 0.000 | 0.0044 |
| Our DFT code | r2scan+rvv10 | 500 | K4Tl2Ag2Hg4Sb12O36 | 14.049 | 26 | −197997.71024 | 9.0798 10.7506 | 0.001 | 0.0045 |
| Our DFT code | r2scan+rvv10 | 500 | K8Tl4Ag4Hg8Sb24O72 | 14.049 | 6 | −395995.22097 | 9.0738 10.7427 | −0.043 | 0.0105 |
| Our DFT code | r2scan+rvv10 (spin) | 500 | K8Tl4Ag4Hg8Sb24O72 | 14.049 | 6 | −395995.22097 | 9.0738 10.7427 | −0.043 | 0.0105 |
| Our DFT code | r2scan+rvv10 | 500 | K8Tl4Ag4Hg8Sb24O72 | 14.049 | 6 | −395995.19499 | 9.1045 10.7469 | −0.047 | 0.0083 |
| Our DFT code | r2scan+rvv10 (spin) | 500 | K8Tl4Ag4Hg8Sb24O72 | 14.049 | 6 | −395995.19499 | 9.1045 10.7469 | −0.047 | 0.0083 |
| Our DFT code | r2scan+rvv10 (spin) | 500 | K8Tl4Ag4Hg8Sb24O72 | 14.049 | 6 | −395995.19499 | 9.1045 10.7469 | −0.047 | 0.0082 |
| Our DFT code | r2scan+rvv10 | 500 | K8Tl4Ag4Hg8Sb24O72 | 14.049 | 6 | −395995.43010 | 9.0650 10.7504 | −0.002 | 0.0114 |
| Our DFT code | r2scan+rvv10 (spin) | 500 | K8Tl4Ag4Hg8Sb24O72 | 14.049 | 6 | −395995.43010 | 9.0650 10.7504 | −0.002 | 0.0114 |
| Our DFT code | r2scan+rvv10 | 500 | K4Tl2Ag2Hg4Sb12O36 | 14.049 | 19 | −197997.71025 | 9.0799 10.7506 | 0.001 | 0.0045 |
| Our DFT code | r2scan+rvv10 | 500 | K4Tl2Ag2Hg4Sb12O36 | 14.049 | 7 | −197997.71066 | 9.0199 10.7506 |  |  |
| Our DFT code | r2scan+rvv10 | 500 | K4Tl2Ag2Hg4Sb12O36 | 14.049 | 12 | −197997.70997 | 9.0799 10.7506 | 0.001 | 0.0043 |
| Our DFT code | r2scan+rvv10 | 500 | K8Tl4Ag4Hg8Sb24O72 | 14.049 | 10 | −395995.43071 | 9.0646 10.7503 | −0.002 | 0.0114 |
| Our DFT code | r2scan+rvv10 | 500 | K8Tl4Ag4Hg8Sb24O72 | 14.049 | 6 | −395995.41959 | 9.0782 10.7506 | −0.005 | 0.0151 |
| Our DFT code | r2scan+rvv10 | 500 | K8Tl4Hg8Ag4Sb24O72 | 14.049 | 6 | −395995.15438 | 8.9972 10.7322 | −0.059 | 0.0090 |
| Our DFT code | r2scan+rvv10 (spin) | 500 | K8Tl4Hg8Ag4Sb24O72 | 14.049 | 6 | −395995.15438 | 8.9972 10.7322 | −0.059 | 0.0089 |
| Our DFT code | r2scan+rvv10 | 500 | K8Tl4Hg8Ag4Sb24O72 | 14.049 | 6 | −395995.10359 | 9.0429 10.7387 | −0.054 | 0.0104 |
| Our DFT code | r2scan+rvv10 (spin) | 500 | K8Tl4Hg8Ag4Sb24O72 | 14.049 | 6 | −395995.10359 | 9.0429 10.7387 | −0.054 | 0.0104 |
| Our DFT code | r2scan+rvv10 | 500 | K8Hg8Tl4Ag4Sb24O72 | 14.049 | 6 | −395994.27045 | 9.2900 10.3234 | −0.166 | 0.0126 |
| Our DFT code | r2scan+rvv10 (spin) | 500 | K8Hg8Tl4Ag4Sb24O72 | 14.049 | 6 | −395994.27045 | 9.2900 10.3234 | −0.166 | 0.0126 |
| Our DFT code | r2scan+rvv10 | 500 | K8Tl4Hg8Ag4Sb24O72 | 14.049 | 10 | −395995.15495 | 8.9972 10.7321 | −0.059 | 0.0091 |
| Our DFT code | r2scan+rvv10 | 500 | K8Tl4Hg8Ag4Sb24O72 | 14.049 | 10 | −395995.10416 | 9.0408 10.7387 | −0.054 | 0.0103 |
| Our DFT code | r2scan+rvv10 | 500 | K8Tl4Ag4Hg8Sb24O72 | 14.049 | 6 | −395995.41989 | 9.0784 10.7505 | −0.003 | 0.0076 |
